# Thermal conductivity of the lattice: Sr2HSN, polymorph S11

The nominal charges in Sr2HSN are Sr +2, H +1, S -2 and N -3.

Thermal conductivity of the lattice of polymorph S11, from three-phonon and isotope scattering in the learned potential (phono3py, relaxation times, with the terms between branches)
| T (K) | Mean over directions (W/(m K)) | Share from coherence between branches |
| --- | --- | --- |
| 100 | 14.2 | 1% |
| 200 | 5.67 | 3% |
| 300 | 3.61 | 6% |
| 600 | 1.91 | 16% |
| 900 | 1.40 | 24% |

At 300 K, in W/(m K)
| Mean | Error bar | Along a | Along b | Along c | Mean with 30 nm grains |
| --- | --- | --- | --- | --- | --- |
| 3.6 | ±0.3 | 2.15 | 4.93 | 3.81 | 2.37 |

Sources of the error bar of S11, added in quadrature
| Source | Arithmetic | Change (W/(m K)) |
| --- | --- | --- |
| Mesh, carried on to an endless one | (3.615 − 3.578)/(∛(980/385) − 1) | 0.101 |
| Range of the constants | 3.909 − 3.578 | 0.331 |

Diffusivity κ/C and effusivity √(κC) of S11, from the mean conductivity and the harmonic heat capacity
| T (K) | κ (W/(m K)) | C (MJ/(m³ K)) | Diffusivity (mm²/s) | Effusivity (W √s/(m² K)) |
| --- | --- | --- | --- | --- |
| 100 | 14.2 | 0.995 | 14.3 | 3760 |
| 300 | 3.61 | 1.74 | 2.08 | 2510 |
| 600 | 1.91 | 1.93 | 0.988 | 1920 |

The modes of S11 at 300 K, with medians weighted by the heat carried as particles
| Median frequency (THz) | Speed (km/s) | Lifetime (ps) | Mean free path (nm) |
| --- | --- | --- | --- |
| 2.1 | 2.37 | 5.5 | 13 |

Anharmonicity of S11
| T (K) | Width ÷ frequency, capped at 100%, mean by heat capacity | Heat capacity in overdamped modes | Anharmonic share of the rms force |
| --- | --- | --- | --- |
| 100 | 0.5% | 0.0% | 57% |
| 300 | 2.7% | 0.0% | 59% |
| 600 | 5.8% | 0.0% | 63% |

Limits and warnings
The bar is the mean's alone, and covers the mesh and the range of the third-order constants, but those constants weren't tested against DFT for S11. It doesn't cover the harmonic supercell's size, four-phonon scattering, the shift of frequencies with temperature or defects, which may matter more.
A screw axis or glide plane pairs bands on the zone's faces. Where the mesh has points there, their heat can be counted as coherence, so that share may be too high and the particle part too low. The total is hardly affected, but the figures for grains and free paths rest on the particle part.
In S11 57% of the rms force at 100 K isn't harmonic, so its values at that temperature and above are rough.
No separate long-range electric term is added to the phonons, so the splitting of longitudinal from transverse optical modes is missing at Γ and rough near it.
The values are for a perfect crystal, and assume that the phase survives at each temperature.

Wall time and hardware
The test of anharmonicity, the third-order constants and phono3py's three runs, in the learned potential, for S11 (10 atoms in the cell): 399 s on one H100 and 20 CPU cores, both shared with up to five other calculations.


